# The filling of voids for F1-1: Er3Bi8Sb

Its self-consistent runs, the preliminary ones and those for corrections included. Energies and band edges depend on the cutoff and k-points, and different programs and functionals share no zero
| Program | Functional | Cutoff (eV) | Cell | Å³/atom | k-points | Energy (eV) | Pressure (GPa) | Largest force (eV/Å) |
| --- | --- | --- | --- | --- | --- | --- | --- | --- |
| VASP | r2scan+rvv10 (spin, 4f in the core) | 500 | Er6Bi16Sb2 | 30.759 | 6 | −1190.29805 |  | 0.1637 |
| VASP | r2scan+rvv10 (4f in the core) | 600 | Er6Bi16Sb2 | 30.713 | 6 | −1190.32931 | 0.003 | 0.0311 |
| VASP | r2scan+rvv10 (spin, 4f in the core) | 500 | Er6Bi16Sb2H1 | 29.573 | 6 | −1193.11412 |  | 0.2143 |
| VASP | r2scan+rvv10 (4f in the core) | 600 | Er6Bi16Sb2H1 | 29.518 | 6 | −1193.25351 | 0.007 | 0.0329 |
| VASP | r2scan+rvv10 (spin, 4f in the core) | 500 | Er6Bi16Sb2H1 | 29.599 | 6 | −1193.05964 |  | 0.3153 |
| VASP | r2scan+rvv10 (4f in the core) | 600 | Er6Bi16Sb2H1 | 29.709 | 6 | −1193.28523 | −0.076 | 0.0078 |
| VASP | r2scan+rvv10 (spin, 4f in the core) | 500 | Er6Bi16Sb2H1 | 29.709 | 6 | −1193.12747 |  | 0.1695 |
| VASP | r2scan+rvv10 (4f in the core) | 600 | Er6Bi16Sb2H1 | 29.572 | 14 | −1193.12679 | 0.032 | 0.0043 |
| VASP | r2scan+rvv10 (4f in the core) | 600 | Er6Bi16Sb2H1 | 29.572 | 25 | −1193.12217 | −0.034 | 0.1245 |
| VASP | r2scan+rvv10 (4f in the core) | 600 | Er6Bi16Sb2H1 | 29.580 | 25 | −1193.16668 | 0.010 | 0.0112 |
| VASP | r2scan+rvv10 (spin, 4f in the core) | 500 | Er6H18 | 9.167 | 7 | −281.21825 |  | 0.0259 |
| VASP | r2scan+rvv10 (4f in the core) | 600 | Er6H18 | 8.948 | 7 | −281.30266 | 0.133 | 0.0067 |
| VASP | r2scan+rvv10 (4f in the core) | 600 | Er6H18 | 8.948 | 24 | −281.30521 | 0.227 | 0.0412 |
| VASP | r2scan+rvv10 (4f in the core) | 600 | Er6H18 | 8.948 | 19 | −281.30480 | 0.229 | 0.0400 |
| VASP | r2scan+rvv10 (spin, 4f in the core) | 500 | Bi1Er3Sb2 | 29.564 | 7 | −217.06347 |  | 0.0416 |
| VASP | r2scan+rvv10 (4f in the core) | 600 | Bi1Er3Sb2 | 29.068 | 10 | −216.99474 | 0.002 | 0.0042 |
| VASP | r2scan+rvv10 (spin, 4f in the core) | 500 | Bi1Er3Sb2 | 29.068 | 19 | −217.00798 |  | 0.0073 |
| VASP | r2scan+rvv10 (4f in the core) | 500 | Bi1Er3Sb2 | 29.068 | 19 | −217.00798 |  | 0.0074 |
| VASP | r2scan+rvv10 (4f in the core) | 600 | Bi1Er3Sb2 | 29.068 | 31 | −217.00690 | 0.011 | 0.0025 |
| VASP | r2scan+rvv10 (spin, 4f in the core) | 500 | Bi2Er3Sb1 | 29.958 | 7 | −249.05694 |  | 0.0378 |
| VASP | r2scan+rvv10 (4f in the core) | 600 | Bi2Er3Sb1 | 29.609 | 10 | −248.98572 | −0.036 | 0.0053 |
| VASP | r2scan+rvv10 (spin, 4f in the core) | 500 | Bi2Er3Sb1 | 29.609 | 19 | −248.99784 |  | 0.0073 |
| VASP | r2scan+rvv10 (4f in the core) | 500 | Bi2Er3Sb1 | 29.609 | 19 | −248.99785 |  | 0.0073 |
| VASP | r2scan+rvv10 (4f in the core) | 600 | Bi2Er3Sb1 | 29.609 | 31 | −248.99803 | −0.026 | 0.0020 |
| VASP | r2scan+rvv10 (spin, 4f in the core) | 500 | Er1Bi1 | 30.488 | 8 | −93.61970 |  | 0.0000 |
| VASP | r2scan+rvv10 (4f in the core) | 600 | Er1Bi1 | 30.141 | 20 | −93.66383 | −0.021 | 0.0000 |
| VASP | r2scan+rvv10 (spin, 4f in the core) | 500 | Er1Bi1 | 30.141 | 35 | −93.65984 |  | 0.0000 |
| VASP | r2scan+rvv10 (4f in the core) | 500 | Er1Bi1 | 30.141 | 35 | −93.65984 |  | 0.0000 |
| VASP | r2scan+rvv10 (4f in the core) | 600 | Er1Bi1 | 30.141 | 72 | −93.66587 | −0.040 | 0.0000 |
| VASP | r2scan+rvv10 (spin, 4f in the core) | 500 | Er5Sb4Bi1 | 29.444 | 5 | −340.25155 |  | 0.0893 |
| VASP | r2scan+rvv10 (4f in the core) | 600 | Er5Sb4Bi1 | 28.896 | 5 | −340.28909 | 0.014 | 0.0176 |
| VASP | r2scan+rvv10 (spin, 4f in the core) | 500 | Er5Sb4Bi1 | 28.896 | 14 | −340.37995 |  | 0.0302 |
| VASP | r2scan+rvv10 (4f in the core) | 500 | Er5Sb4Bi1 | 28.896 | 14 | −340.37995 |  | 0.0311 |
| VASP | r2scan+rvv10 (4f in the core) | 600 | Er5Sb4Bi1 | 28.896 | 24 | −340.35257 | −0.043 | 0.0106 |
| VASP | r2scan+rvv10 (spin, 4f in the core) | 500 | Sb5Bi1Er6 | 29.317 | 9 | −402.10386 |  | 0.0382 |
| VASP | r2scan+rvv10 (4f in the core) | 600 | Sb5Bi1Er6 | 28.767 | 10 | −402.07844 | 0.006 | 0.0062 |
| VASP | r2scan+rvv10 (spin, 4f in the core) | 500 | Sb5Bi1Er6 | 28.767 | 30 | −402.00353 |  | 0.0051 |
| VASP | r2scan+rvv10 (4f in the core) | 500 | Sb5Bi1Er6 | 28.767 | 30 | −402.00353 |  | 0.0047 |
| VASP | r2scan+rvv10 (4f in the core) | 600 | Sb5Bi1Er6 | 28.767 | 46 | −402.02012 | 0.119 | 0.0071 |
| VASP | r2scan+rvv10 (4f in the core) | 600 | Er6Bi16Sb2H1 | 29.580 | 25 | −1193.16667 | −0.000 | 0.0094 |
